# A search under pressure: CuBPbBr7

DFT here is VASP in r²SCAN+rVV10.

S3 at 1 GPa, as DFT relaxed it:
P-1; a 6.298, b 9.439, c 10.205, α 98.5, β 102.8, γ 108.6
Cu 2i 0.539 0.019 0.338
B 2i 0.341 0.511 0.238
Pb 2i 0.662 0.268 0.083
Br 2i 0.502 0.388 0.340
Br 2i 0.911 0.458 0.687
Br 2i 0.196 0.390 0.035
Br 2i 0.585 0.717 0.249
Br 2i 0.883 0.130 0.271
Br 2i 0.719 0.008 0.891
Br 2i 0.220 0.948 0.432
Cu has 4 Br at 2.36–2.46 Å; B has 4 Br at 1.99–2.06 Å; Pb has 6 Br at 2.83–3.37 Å (uncounted ones from 3.44).

VASP's OSZICAR for S3 at 1 GPa, and the stress from its OUTCAR, to which the script adds a correction for the finite basis (the Pulay stress):
       N       E                     dE             d eps       ncg     rms          rms(c)
DAV:   1     0.177704339964E+04    0.17770E+04   -0.72215E+04  9088   0.175E+03
DAV:   2     0.756424283436E+02   -0.17014E+04   -0.15826E+04  9536   0.509E+02
DAV:   3    -0.340275446987E+03   -0.41592E+03   -0.39405E+03 13072   0.279E+02
DAV:   4    -0.379907611482E+03   -0.39632E+02   -0.38965E+02 13176   0.100E+02
DAV:   5    -0.381543997492E+03   -0.16364E+01   -0.16238E+01 13600   0.215E+01
DAV:   6    -0.381622489507E+03   -0.78492E-01   -0.78266E-01 12640   0.479E+00    0.167E+01
DAV:   7    -0.342674881256E+03    0.38948E+02   -0.37385E+01 11376   0.599E+01    0.200E+01
DAV:   8    -0.342787464207E+03   -0.11258E+00   -0.43597E+00 12424   0.148E+01    0.139E+01
DAV:   9    -0.342438146237E+03    0.34932E+00   -0.94342E-01 11952   0.146E+01    0.566E+00
DAV:  10    -0.342403777165E+03    0.34369E-01   -0.11838E+00 13024   0.560E+00    0.250E+00
DAV:  11    -0.342415774983E+03   -0.11998E-01   -0.21399E-01 13776   0.557E+00    0.988E-01
DAV:  12    -0.342417808824E+03   -0.20338E-02   -0.64763E-02 11728   0.177E+00    0.561E-01
DAV:  13    -0.342419701114E+03   -0.18923E-02   -0.22103E-02 14232   0.142E+00    0.305E-01
DAV:  14    -0.342422027231E+03   -0.23261E-02   -0.44664E-03 11608   0.693E-01    0.175E-01
DAV:  15    -0.342422548918E+03   -0.52169E-03   -0.23522E-03 12512   0.293E-01    0.530E-02
DAV:  16    -0.342422662231E+03   -0.11331E-03   -0.35321E-04 11528   0.951E-02    0.334E-02
DAV:  17    -0.342422681982E+03   -0.19751E-04   -0.44310E-05 10560   0.424E-02    0.200E-02
DAV:  18    -0.342422697859E+03   -0.15878E-04   -0.28564E-05  9344   0.530E-02    0.113E-02
DAV:  19    -0.342422703426E+03   -0.55662E-05   -0.12756E-05  5264   0.247E-02
   1 F= -.34242270E+03 E0= -.34242270E+03  d E =-.147004E-33  mag=     2.0000
  in kB       9.09715     9.07741     9.02306     0.06156     0.04075    -0.03805
  external pressure =        9.07 kB  Pullay stress =        0.00 kB

S102 at 1 GPa, as DFT relaxed it:
P-1; a 6.658, b 8.392, c 10.066, α 71.4, β 87.6, γ 78.7
Cu 2i 0.727 0.102 0.967
B 2i 0.645 0.707 0.565
Pb 2i 0.123 0.410 0.762
Br 2i 0.754 0.459 0.571
Br 2i 0.412 0.710 0.696
Br 2i 0.876 0.796 0.622
Br 2i 0.006 0.068 0.809
Br 2i 0.207 0.622 0.033
Br 2i 0.449 0.154 0.634
Br 2i 0.628 0.832 0.965
Cu has 5 Br at 2.42–2.75 Å; B has 4 Br at 2.00–2.05 Å; Pb has 8 Br at 2.94–3.35 Å.

VASP's OSZICAR for S102 at 1 GPa, and the stress from its OUTCAR, to which the script adds a correction for the finite basis (the Pulay stress):
       N       E                     dE             d eps       ncg     rms          rms(c)
DAV:   1     0.179963910915E+04    0.17996E+04   -0.72484E+04  9104   0.177E+03
DAV:   2     0.743380613235E+02   -0.17253E+04   -0.16040E+04  9736   0.519E+02
DAV:   3    -0.341076569515E+03   -0.41541E+03   -0.39420E+03 13016   0.280E+02
DAV:   4    -0.379921410280E+03   -0.38845E+02   -0.38194E+02 13160   0.101E+02
DAV:   5    -0.381559814480E+03   -0.16384E+01   -0.16253E+01 13720   0.218E+01
DAV:   6    -0.381636206574E+03   -0.76392E-01   -0.76164E-01 12600   0.476E+00    0.163E+01
DAV:   7    -0.342595742341E+03    0.39040E+02   -0.37005E+01 11728   0.595E+01    0.199E+01
DAV:   8    -0.342705173391E+03   -0.10943E+00   -0.45272E+00 12488   0.150E+01    0.136E+01
DAV:   9    -0.342329439192E+03    0.37573E+00   -0.95268E-01 12536   0.136E+01    0.571E+00
DAV:  10    -0.342267855242E+03    0.61584E-01   -0.11200E+00 13272   0.596E+00    0.243E+00
DAV:  11    -0.342284616594E+03   -0.16761E-01   -0.22067E-01 13912   0.523E+00    0.101E+00
DAV:  12    -0.342288354427E+03   -0.37378E-02   -0.57479E-02 11392   0.194E+00    0.558E-01
DAV:  13    -0.342291496241E+03   -0.31418E-02   -0.24492E-02 14336   0.131E+00    0.294E-01
DAV:  14    -0.342293768900E+03   -0.22727E-02   -0.45800E-03 11808   0.761E-01    0.167E-01
DAV:  15    -0.342294236914E+03   -0.46801E-03   -0.20555E-03 13232   0.291E-01    0.522E-02
DAV:  16    -0.342294366860E+03   -0.12995E-03   -0.29250E-04 11248   0.992E-02    0.330E-02
DAV:  17    -0.342294394257E+03   -0.27398E-04   -0.66605E-05 11008   0.452E-02    0.173E-02
DAV:  18    -0.342294408923E+03   -0.14666E-04   -0.20133E-05  7280   0.436E-02    0.892E-03
DAV:  19    -0.342294412363E+03   -0.34403E-05   -0.68494E-06  4864   0.197E-02
   1 F= -.34229441E+03 E0= -.34229441E+03  d E =-.227608E-20  mag=     2.0000
  in kB       9.41890     9.09292     9.34833     0.01069    -0.10443    -0.11000
  external pressure =        9.29 kB  Pullay stress =        0.00 kB

S75 at 1 GPa, as DFT relaxed it:
P-1; a 6.304, b 9.171, c 10.223, α 98.5, β 99.4, γ 109.3
Cu 2i 0.482 0.937 0.326
B 2i 0.222 0.438 0.259
Pb 2i 0.606 0.268 0.058
Br 2i 0.979 0.251 0.297
Br 2i 0.846 0.368 0.680
Br 2i 0.186 0.396 0.049
Br 2i 0.461 0.553 0.664
Br 2i 0.293 0.173 0.792
Br 2i 0.719 0.011 0.883
Br 2i 0.277 0.049 0.460
Cu has 4 Br at 2.37–2.49 Å; B has 4 Br at 2.00–2.08 Å; Pb has 8 Br at 2.91–3.47 Å.

VASP's OSZICAR for S75 at 1 GPa, and the stress from its OUTCAR, to which the script adds a correction for the finite basis (the Pulay stress):
       N       E                     dE             d eps       ncg     rms          rms(c)
DAV:   1     0.179008928588E+04    0.17901E+04   -0.72341E+04  9160   0.175E+03
DAV:   2     0.747227294692E+02   -0.17154E+04   -0.15986E+04  9608   0.513E+02
DAV:   3    -0.341271610791E+03   -0.41599E+03   -0.39521E+03 13120   0.280E+02
DAV:   4    -0.379945441387E+03   -0.38674E+02   -0.38024E+02 13232   0.997E+01
DAV:   5    -0.381519935286E+03   -0.15745E+01   -0.15619E+01 13560   0.212E+01
DAV:   6    -0.381595536383E+03   -0.75601E-01   -0.75390E-01 12664   0.476E+00    0.166E+01
DAV:   7    -0.342676212138E+03    0.38919E+02   -0.37333E+01 11408   0.599E+01    0.201E+01
DAV:   8    -0.342784033596E+03   -0.10782E+00   -0.43827E+00 12400   0.148E+01    0.139E+01
DAV:   9    -0.342417217230E+03    0.36682E+00   -0.92764E-01 12000   0.147E+01    0.577E+00
DAV:  10    -0.342368672086E+03    0.48545E-01   -0.12753E+00 12784   0.594E+00    0.252E+00
DAV:  11    -0.342376315606E+03   -0.76435E-02   -0.24081E-01 13872   0.568E+00    0.105E+00
DAV:  12    -0.342379744679E+03   -0.34291E-02   -0.73125E-02 11736   0.180E+00    0.602E-01
DAV:  13    -0.342381771888E+03   -0.20272E-02   -0.23951E-02 13896   0.157E+00    0.326E-01
DAV:  14    -0.342384122690E+03   -0.23508E-02   -0.51450E-03 12008   0.776E-01    0.191E-01
DAV:  15    -0.342384656397E+03   -0.53371E-03   -0.28041E-03 12864   0.340E-01    0.616E-02
DAV:  16    -0.342384779789E+03   -0.12339E-03   -0.34555E-04 11472   0.105E-01    0.357E-02
DAV:  17    -0.342384812710E+03   -0.32922E-04   -0.68080E-05 11384   0.493E-02    0.229E-02
DAV:  18    -0.342384821666E+03   -0.89552E-05   -0.31688E-05  9032   0.589E-02    0.112E-02
DAV:  19    -0.342384827389E+03   -0.57233E-05   -0.98703E-06  4952   0.255E-02
   1 F= -.34238483E+03 E0= -.34238483E+03  d E =-.103325E-63  mag=     2.0000
  in kB       9.24498     9.18144     9.53060     0.01177     0.02859    -0.00685
  external pressure =        9.32 kB  Pullay stress =        0.00 kB

CuBr2 at 1 GPa, as DFT relaxed it:
C2/m; a 6.919, b 3.492, c 12.102, α 90.0, β 102.3, γ 90.0
Cu 2a 0.000 0.000 0.000
Cu 2d 0.000 0.500 0.500
Br 4i 0.333 0.000 0.877
Br 4i 0.925 0.000 0.623
Cu has 4 Br at 2.42 Å.

VASP's OSZICAR for CuBr2 at 1 GPa, and the stress from its OUTCAR, to which the script adds a correction for the finite basis (the Pulay stress):
       N       E                     dE             d eps       ncg     rms          rms(c)
DAV:   1     0.368947798140E+03    0.36895E+03   -0.24727E+04  8232   0.139E+03
DAV:   2    -0.488342652692E+02   -0.41778E+03   -0.37707E+03  8948   0.332E+02
DAV:   3    -0.881411656045E+02   -0.39307E+02   -0.37869E+02  9694   0.112E+02
DAV:   4    -0.901206821817E+02   -0.19795E+01   -0.19718E+01 11374   0.308E+01
DAV:   5    -0.901508715322E+02   -0.30189E-01   -0.30153E-01  9454   0.372E+00
DAV:   6    -0.901525369982E+02   -0.16655E-02   -0.16652E-02 11852   0.726E-01    0.151E+01
DAV:   7    -0.757921646180E+02    0.14360E+02   -0.25319E+01  9782   0.679E+01    0.177E+01
DAV:   8    -0.759014269954E+02   -0.10926E+00   -0.16776E+00 10066   0.126E+01    0.134E+01
DAV:   9    -0.758698954305E+02    0.31532E-01   -0.73082E-01  9112   0.159E+01    0.456E+00
DAV:  10    -0.758344760649E+02    0.35419E-01   -0.10528E-01 11470   0.471E+00    0.185E+00
DAV:  11    -0.758472435952E+02   -0.12768E-01   -0.56511E-02 13294   0.387E+00    0.628E-01
DAV:  12    -0.758454051072E+02    0.18385E-02   -0.16623E-02 11032   0.312E+00    0.340E-01
DAV:  13    -0.758460754585E+02   -0.67035E-03   -0.45484E-03  9786   0.422E-01    0.219E-01
DAV:  14    -0.758461237001E+02   -0.48242E-04   -0.63835E-04  9626   0.524E-01    0.107E-01
DAV:  15    -0.758462316216E+02   -0.10792E-03   -0.26319E-04 11036   0.158E-01    0.334E-02
DAV:  16    -0.758462301101E+02    0.15115E-05   -0.12707E-05  9242   0.404E-02
   1 F= -.75846230E+02 E0= -.75846230E+02  d E =-.240505E-07  mag=     2.0000
  in kB       9.61524     9.22423     9.40475     0.00000    -0.00000     0.00191
  external pressure =        9.41 kB  Pullay stress =        0.00 kB

PbBr2 at 1 GPa, as DFT relaxed it:
Pnma; a 7.898, b 4.708, c 9.456, α 90.0, β 90.0, γ 90.0
Pb 4c 0.236 0.750 0.405
Br 4c 0.020 0.750 0.665
Br 4c 0.858 0.250 0.923
Pb has 7 Br at 2.99–3.22 Å.

VASP's OSZICAR for PbBr2 at 1 GPa, and the stress from its OUTCAR, to which the script adds a correction for the finite basis (the Pulay stress):
       N       E                     dE             d eps       ncg     rms          rms(c)
DAV:   1    -0.339529431023E+03   -0.33953E+03   -0.20627E+00  2400   0.117E+01    0.112E+00
DAV:   2    -0.339484046781E+03    0.45384E-01   -0.16428E-01  3112   0.316E+00    0.572E-01
DAV:   3    -0.339472915519E+03    0.11131E-01   -0.87311E-02  2888   0.144E+00    0.212E-01
DAV:   4    -0.339472172162E+03    0.74336E-03   -0.91530E-03  2768   0.482E-01    0.127E-01
DAV:   5    -0.339472430879E+03   -0.25872E-03   -0.12131E-03  2760   0.306E-01    0.293E-02
DAV:   6    -0.339472441287E+03   -0.10408E-04   -0.96928E-05  3064   0.622E-02    0.109E-02
DAV:   7    -0.339472436772E+03    0.45145E-05   -0.10684E-05  1872   0.412E-02    0.453E-03
DAV:   8    -0.339472441746E+03   -0.49733E-05   -0.11320E-05  1648   0.158E-02    0.164E-03
DAV:   9    -0.339472441719E+03    0.26394E-07   -0.11026E-06  1248   0.165E-02
   1 F= -.33947244E+03 E0= -.33947244E+03  d E =-.862380E-26
  in kB       9.52661     9.50992     9.72043    -0.00000     0.00000     0.00000
  external pressure =        9.59 kB  Pullay stress =        0.00 kB

BBr3 at 1 GPa, as DFT relaxed it:
P63/m; a 6.238, b 6.238, c 6.479, α 90.0, β 90.0, γ 120.0
B 2d 0.333 0.667 0.750
Br 6h 0.037 0.355 0.750
B has 3 Br at 1.90 Å.

VASP's OSZICAR for BBr3 at 1 GPa, and the stress from its OUTCAR, to which the script adds a correction for the finite basis (the Pulay stress):
       N       E                     dE             d eps       ncg     rms          rms(c)
DAV:   1    -0.974782512205E+02   -0.97478E+02   -0.97125E-01  1064   0.680E+00    0.605E-01
DAV:   2    -0.974650882859E+02    0.13163E-01   -0.33250E-02  1248   0.112E+00    0.283E-01
DAV:   3    -0.974669962211E+02   -0.19079E-02   -0.10369E-02  1168   0.417E-01    0.134E-01
DAV:   4    -0.974674532626E+02   -0.45704E-03   -0.60460E-04  1240   0.188E-01    0.576E-02
DAV:   5    -0.974675154090E+02   -0.62146E-04   -0.26147E-04  1192   0.956E-02    0.135E-02
DAV:   6    -0.974675205673E+02   -0.51583E-05   -0.20505E-05  1232   0.227E-02    0.810E-03
DAV:   7    -0.974675227910E+02   -0.22237E-05   -0.67766E-06  1024   0.126E-02
   1 F= -.97467523E+02 E0= -.97467523E+02  d E =-.945572E-11
  in kB       9.83428     9.83428     9.83772    -0.00000     0.00000     0.00000
  external pressure =        9.84 kB  Pullay stress =        0.00 kB
